# A search for spin spirals for S15: Li2Cr2AsBr5

Its self-consistent runs, the preliminary ones and those for corrections included. Energies and band edges depend on the cutoff and k-points, and different programs and functionals share no zero. A gap that is reported also takes in k-points off these meshes
| Program | Functional | Cutoff (eV) | Cell | Å³/atom | k-points | Energy (eV) | Band edges on its mesh (eV) | Pressure (GPa) | Largest force (eV/Å) |
| --- | --- | --- | --- | --- | --- | --- | --- | --- | --- |
| Our DFT code | r2scan+rvv10 (spin) | 500 | Li8Cr8As4Br20 | 24.196 | 25 | −104022.92051 | 5.2797 5.9386 | −0.096 | 0.0232 |
| Our DFT code | r2scan+rvv10 (spin) | 500 | Li8Cr8As4Br20 | 24.196 | 37 | −104022.55221 |  | −0.346 | 0.4307 |
| Our DFT code | r2scan+rvv10 (spin) | 500 | Li8Cr8As4Br20 | 24.196 | 25 | −104022.79712 |  | −0.344 | 0.6827 |
| Our DFT code | r2scan+rvv10 (spin) | 500 | Li8Cr8As4Br20 | 24.196 | 37 | −104022.55262 |  | −0.339 | 0.3766 |
| Our DFT code | r2scan+rvv10 (spin) | 500 | Li4Cr4As2Br10 | 24.196 | 43 | −52011.39476 |  | −0.332 | 0.6823 |
| Our DFT code | r2scan+rvv10 (spin) | 500 | Li4Cr4As2Br10 | 24.196 | 43 | −52011.39774 |  | −0.346 | 0.6813 |
| Our DFT code | r2scan+rvv10 (spin) | 500 | Li8Cr8As4Br20 | 24.196 | 37 | −104022.61616 |  | −0.277 | 0.4110 |
| Our DFT code | r2scan+rvv10 (spin) | 500 | Li8Cr8As4Br20 | 24.196 | 37 | −104022.80670 |  | −0.362 | 0.6820 |
| Our DFT code | r2scan+rvv10 (spin) | 500 | Li8Cr8As4Br20 | 24.196 | 37 | −104022.61691 |  | −0.277 | 0.4010 |
| Our DFT code | r2scan+rvv10 (spin) | 500 | Li8Cr8As4Br20 | 24.196 | 37 | −104022.80724 |  | −0.362 | 0.6820 |
| Our DFT code | r2scan+rvv10 (spin) | 500 | Li4Cr4As2Br10 | 24.196 | 43 | −52011.45837 | 5.2972 5.9183 | −0.092 | 0.0252 |
| Our DFT code | r2scan+rvv10 (spin) | 500 | Li4Cr4As2Br10 | 24.196 | 43 | −52011.45378 | 5.2927 5.9008 | −0.079 | 0.0229 |
| Our DFT code | r2scan+rvv10 (spin) | 500 | Li8Cr8As4Br20 | 24.196 | 25 | −104022.91501 | 5.3010 5.9590 | −0.079 | 0.0172 |
| Our DFT code | r2scan+rvv10 (spin) | 500 | Li8Cr8As4Br20 | 24.196 | 37 | −104022.91499 | 5.3010 5.9590 | −0.079 | 0.0172 |
| Our DFT code | r2scan+rvv10 (spin) | 500 | Li4Cr4As2Br10 | 24.196 | 43 | −52011.45750 | 5.3010 5.9590 | −0.079 | 0.0172 |
| Our DFT code | r2scan+rvv10 (spin) | 500 | Li4Cr4As2Br10 | 24.196 | 43 | −52011.45841 | 5.2966 5.9309 | −0.092 | 0.0218 |
| Our DFT code | r2scan+rvv10 (spin) | 500 | Li8Cr8As4Br20 | 24.196 | 27 | −104022.91404 | 5.3009 5.9073 | −0.091 | 0.0244 |
| Our DFT code | r2scan+rvv10 (spin) | 500 | Li8Cr8As4Br20 | 24.196 | 34 | −104022.92057 | 5.2751 5.9152 | −0.096 | 0.0232 |
| Our DFT code | r2scan+rvv10 (spin) | 500 | Li8Cr8As4Br20 | 24.196 | 27 | −104022.91900 | 5.2805 5.9213 | −0.095 | 0.0239 |
